# Phonons of S24 in DFT: TlPd2Cl5

Calculated with VASP (r²SCAN+rVV10) and phonopy.

## The displacements

| Run | Atom | Displacement (Å) | Energy above the undisplaced cell (meV) | Restoring force over displacement (eV/Å²) | Electronic steps |
| --- | --- | --- | --- | --- | --- |
| 1 | Cl 1 | −0.0156 0.0125 0.0002 | 0.51 | 2.701 | 10 |
| 2 | Cl 1 | 0.0034 0.0067 −0.0185 | 1.91 | 8.567 | 11 |
| 3 | Cl 1 | −0.0174 −0.0098 0.0001 | 0.88 | 4.750 | 11 |
| 4 | Cl 7 | −0.0156 0.0125 0.0002 | 1.96 | 9.403 | 11 |
| 5 | Cl 7 | 0.0034 0.0067 −0.0185 | 1.31 | 7.162 | 11 |
| 6 | Cl 7 | −0.0174 −0.0098 0.0001 | 1.36 | 6.119 | 11 |
| 7 | Cl 13 | −0.0156 0.0125 0.0002 | 1.69 | 8.277 | 11 |
| 8 | Cl 13 | 0.0034 0.0067 −0.0185 | 0.55 | 2.986 | 11 |
| 9 | Cl 13 | −0.0174 −0.0098 0.0001 | 1.69 | 7.611 | 11 |
| 10 | Cl 19 | −0.0156 0.0125 0.0002 | 1.76 | 8.474 | 11 |
| 11 | Cl 19 | 0.0034 0.0067 −0.0185 | 2.22 | 10.550 | 11 |
| 12 | Cl 19 | −0.0174 −0.0098 0.0001 | 0.81 | 3.996 | 11 |
| 13 | Cl 25 | −0.0156 0.0125 0.0002 | 0.59 | 2.608 | 11 |
| 14 | Cl 25 | 0.0034 0.0067 −0.0185 | 0.59 | 2.618 | 11 |
| 15 | Cl 25 | −0.0174 −0.0098 0.0001 | 1.68 | 8.720 | 11 |
| 16 | Pd 31 | −0.0156 0.0125 0.0002 | 3.06 | 15.616 | 11 |
| 17 | Pd 31 | 0.0034 0.0067 −0.0185 | 3.37 | 16.653 | 11 |
| 18 | Pd 31 | −0.0174 −0.0098 0.0001 | 1.75 | 9.141 | 11 |
| 19 | Pd 37 | −0.0156 0.0125 0.0002 | 1.32 | 6.585 | 11 |
| 20 | Pd 37 | 0.0034 0.0067 −0.0185 | 3.33 | 16.601 | 11 |
| 21 | Pd 37 | −0.0174 −0.0098 0.0001 | 3.67 | 18.351 | 11 |
| 22 | Pd 40 | −0.0156 0.0125 0.0002 | 3.54 | 17.687 | 11 |
| 23 | Pd 40 | 0.0034 0.0067 −0.0185 | 1.09 | 5.376 | 11 |
| 24 | Pd 40 | −0.0174 −0.0098 0.0001 | 3.10 | 15.500 | 11 |
| 25 | Tl 43 | −0.0156 0.0125 0.0002 | 0.22 | 1.106 | 11 |
| 26 | Tl 43 | 0.0034 0.0067 −0.0185 | 0.33 | 1.402 | 11 |
| 27 | Tl 43 | −0.0174 −0.0098 0.0001 | 0.33 | 1.335 | 11 |
| 28 | Cl 1 | 0.0156 −0.0125 −0.0002 | 0.57 | 2.671 | 11 |
| 29 | Cl 1 | −0.0034 −0.0067 0.0185 | 1.68 | 9.347 | 11 |
| 30 | Cl 1 | 0.0174 0.0098 −0.0001 | 1.02 | 4.680 | 11 |
| 31 | Cl 7 | 0.0156 −0.0125 −0.0002 | 1.94 | 10.067 | 11 |
| 32 | Cl 7 | −0.0034 −0.0067 0.0185 | 1.46 | 6.656 | 11 |
| 33 | Cl 7 | 0.0174 0.0098 −0.0001 | 1.13 | 6.264 | 11 |
| 34 | Cl 13 | 0.0156 −0.0125 −0.0002 | 1.72 | 8.805 | 11 |
| 35 | Cl 13 | −0.0034 −0.0067 0.0185 | 0.63 | 2.917 | 11 |
| 36 | Cl 13 | 0.0174 0.0098 −0.0001 | 1.47 | 8.127 | 11 |
| 37 | Cl 19 | 0.0156 −0.0125 −0.0002 | 1.75 | 9.069 | 10 |
| 38 | Cl 19 | −0.0034 −0.0067 0.0185 | 2.14 | 11.201 | 11 |
| 39 | Cl 19 | 0.0174 0.0098 −0.0001 | 0.79 | 3.958 | 11 |
| 40 | Cl 25 | 0.0156 −0.0125 −0.0002 | 0.48 | 2.676 | 11 |
| 41 | Cl 25 | −0.0034 −0.0067 0.0185 | 0.49 | 2.694 | 11 |
| 42 | Cl 25 | 0.0174 0.0098 −0.0001 | 1.94 | 9.346 | 11 |
| 43 | Pd 31 | 0.0156 −0.0125 −0.0002 | 3.17 | 15.517 | 11 |
| 44 | Pd 31 | −0.0034 −0.0067 0.0185 | 3.36 | 16.901 | 11 |
| 45 | Pd 31 | 0.0174 0.0098 −0.0001 | 1.93 | 9.201 | 11 |
| 46 | Tl 43 | 0.0156 −0.0125 −0.0002 | 0.24 | 1.099 | 11 |
| 47 | Tl 43 | −0.0034 −0.0067 0.0185 | 0.22 | 1.330 | 11 |
| 48 | Tl 43 | 0.0174 0.0098 −0.0001 | 0.22 | 1.371 | 11 |
| 49 | Pd 37 | 0.0156 −0.0125 −0.0002 | 1.32 | 6.578 | 11 |
| 50 | Pd 37 | −0.0034 −0.0067 0.0185 | 3.33 | 16.598 | 11 |
| 51 | Pd 37 | 0.0174 0.0098 −0.0001 | 3.67 | 18.351 | 11 |
| 52 | Pd 40 | 0.0156 −0.0125 −0.0002 | 3.54 | 17.693 | 11 |
| 53 | Pd 40 | −0.0034 −0.0067 0.0185 | 1.09 | 5.385 | 11 |
| 54 | Pd 40 | 0.0174 0.0098 −0.0001 | 3.10 | 15.497 | 11 |

## The run that the report quotes

```
DAV:   5    -0.780344252091E+03    0.62594E-04   -0.45299E-03  8344   0.411E-01    0.200E-01
DAV:   6    -0.780344285484E+03   -0.33394E-04   -0.12109E-03  8496   0.154E-01    0.123E-01
DAV:   7    -0.780344291646E+03   -0.61617E-05   -0.23368E-04  8472   0.842E-02    0.360E-02
DAV:   8    -0.780344294353E+03   -0.27066E-05   -0.33963E-05  7408   0.340E-02    0.188E-02
DAV:   9    -0.780344301703E+03   -0.73501E-05   -0.55700E-06  4560   0.177E-02    0.881E-03
DAV:  10    -0.780344299080E+03    0.26231E-05   -0.18641E-06  3168   0.104E-02    0.314E-03
DAV:  11    -0.780344297823E+03    0.12566E-05   -0.18058E-06  3024   0.606E-03
   1 F= -.78034430E+03 E0= -.78034430E+03  d E =-.115882E-97
```

```
  FREE ENERGIE OF THE ION-ELECTRON SYSTEM (eV)
  ---------------------------------------------------
  free  energy   TOTEN  =      -780.34429782 eV

  energy  without entropy=     -780.34429782  energy(sigma->0) =     -780.34429782
 POSITION                                       TOTAL-FORCE (eV/Angst)
 -----------------------------------------------------------------------------------
     -5.65457     -1.82845     -3.40645        -0.001866     -0.000578      0.007868
     -7.07959      4.46302     -3.34568        -0.002671     -0.001316      0.006920
    -12.03377     -1.86003     -3.35713        -0.002253     -0.003909      0.006578
    -10.28405     -1.01956     -6.26779         0.003194      0.000085     -0.007611
    -11.70906      5.27191     -6.20702         0.003870      0.000851     -0.006695
     -5.32986      5.30349     -6.25634         0.003448     -0.002615     -0.007810
    -14.65993      1.25337     -0.14854         0.002843      0.002463     -0.003449
     -8.28073      1.28494     -0.19786         0.003005      0.002410     -0.003058
     -1.90153      1.31651     -0.24717         0.001863      0.003524     -0.002357
     -9.08290      2.15852     -9.41561        -0.003010     -0.002351      0.003366
     -2.70370      2.19009     -9.46493        -0.003248     -0.002384      0.003013
    -15.46210      2.12695     -9.36630        -0.004290     -0.001121      0.004090
     -7.59905     -1.85372     -0.72725         0.002668      0.004003      0.000970
     -9.02406      4.43776     -0.66648         0.002494      0.004583      0.001987
    -13.97825     -1.88529     -0.67793         0.003687      0.004275      0.000189
     -8.33958     -0.99430     -8.94699        -0.003345     -0.004656     -0.000510
     -9.76459      5.29718     -8.88622        -0.003202     -0.005128     -0.001597
     -3.38539      5.32875     -8.93553        -0.002164     -0.005156     -0.002442
    -11.08257      2.11377     -6.91223         0.000641     -0.001056      0.003861
     -4.70337      2.14534     -6.96155         0.000528     -0.001137      0.003691
     -6.12839      8.43682     -6.90078         0.041276      0.029814     -0.124955
    -12.66026      1.29812     -2.65192        -0.000848      0.001038     -0.003861
     -6.28106      1.32969     -2.70124        -0.000845      0.001080     -0.003740
    -11.23525     -4.99336     -2.71269         0.034266      0.029754     -0.118394
     -7.34375      0.70323     -5.74899        -0.001854     -0.007266     -0.000642
     -8.76877      6.99470     -5.68822        -0.000148     -0.002841     -0.039608
    -13.72295      0.67165     -5.69967        -0.001930     -0.007169     -0.000881
     -8.59487     -3.55124     -3.92525         0.003173      0.011158     -0.038622
    -10.01988      2.74023     -3.86448         0.001561      0.006705      0.000440
     -3.64068      2.77181     -3.91380         0.001497      0.006802      0.000112
     -9.72267      0.52280     -7.86244        -0.003976      0.000105     -0.000358
     -3.34347      0.55437     -7.91176        -0.004975      0.000640     -0.000582
     -4.76848      6.84585     -7.85099        -0.002286     -0.004353      0.001651
    -14.02017      2.88909     -1.70171         0.003581      0.000859     -0.000853
     -7.64097      2.92066     -1.75103         0.004627      0.000383     -0.000729
    -12.59515     -3.40239     -1.76248         0.006483     -0.004485      0.001325
      0.89035      1.77581     -4.89925        -0.086094     -0.057592      0.321747
    -11.87142      1.70594     -4.78208        -0.000002      0.000497      0.000009
     -5.49222      1.73752     -4.83139        -0.000039      0.000429      0.000027
      0.00000      0.00000      0.00000         0.001239      0.001246     -0.003864
    -12.75840     -0.06315      0.09864         0.000268      0.000003     -0.000309
     -6.37920     -0.03157      0.04932         0.000235      0.000005     -0.000257
     -9.14484     -0.39778     -3.35153         0.001531      0.002154      0.004250
     -2.76564     -0.36620     -3.40085         0.003561      0.003928      0.006293
    -15.52404     -0.42935     -3.30221         0.000604      0.003144      0.005077
    -14.59799      3.80966     -6.21262         0.000687     -0.001432     -0.002381
     -8.21879      3.84124     -6.26194        -0.001384     -0.003274     -0.004324
     -1.83959      3.87281     -6.31126        -0.002401     -0.002118     -0.003574
 -----------------------------------------------------------------------------------
    total drift:                               -0.000345      0.000208      0.000775
```

## Frequencies at the wave vectors that the supercell holds, in THz

(0.333, 0.333, 0.000): 0.70 0.78 0.90 1.14 1.21 1.31 1.39 1.45 1.68 1.84 2.07 2.11 2.27 2.45 2.68 2.88 2.89 2.97 3.36 3.53 3.62 3.79 4.08 4.27 4.36 4.61 4.68 4.76 4.90 5.16 5.22 5.61 7.46 7.48 7.67 8.20 8.36 8.63 8.69 8.90 9.39 9.63 9.74 9.77 9.97 10.07 10.34 10.64

Further known sources of error: the phonons' missing dipole–dipole term.
